# Thermoelectric transport: Hg3Bi5Cl28, polymorph S81

The bands are VASP's, in r²SCAN, with a Hubbard U where the polymorph has one.

The nominal charges in Hg3Bi5Cl28 are Hg +1, Bi +5 and Cl -1.

Flat bands
The holes and the electrons of S81 have a mass over 30, so a band's Seebeck coefficient doesn't apply to them.

Spins
No Hubbard term is added. No atom of the relaxed cell has over 0.4 μB. This run started from those small moments, and the cell ended with 1.0 μB. That state is kept at every temperature. That parts the two spins' edges by 1 meV for holes and over 1.2 eV for electrons. Once heat disorders the moments both spins would count alike, which can double a band's effective density of states and add up to (k/e) ln 2 to the size of its Seebeck coefficient.

No power factor or zT
Neither is given for holes and electrons, since their scattering wasn't calculated.
